# A molecule's splitting by DFT for F2-1: Si3Sn2Se9O

Its self-consistent runs, the preliminary ones and those for corrections included. Energies and band edges depend on the cutoff and k-points, and different programs and functionals share no zero. A gap that is reported also takes in k-points off these meshes
| Program | Functional | Cutoff (eV) | Cell | Å³/atom | k-points | Energy (eV) | Band edges on its mesh (eV) | Pressure (GPa) | Largest force (eV/Å) |
| --- | --- | --- | --- | --- | --- | --- | --- | --- | --- |
| Our DFT code | r2scan | 500 | Sn8Si12O4Se36 | 26.833 | 4 | −255495.34487 | 5.1976 7.0481 | 0.577 | 0.0757 |
| Our DFT code | r2scan | 500 | Sn8Si12O4Se36 | 27.801 | 4 | −255495.49132 | 4.7281 6.6520 | −0.001 | 0.0061 |
| Our DFT code | r2scan | 500 | Sn8Si12O4Se36 | 27.801 | 11 | −255495.49267 | 4.7281 6.5804 | −0.000 | 0.0058 |
| Our DFT code | r2scan | 500 | Se36Si12Sn8O4 | 80.041 | 2 | −255482.14519 | −1.8551 −1.3710 | −0.163 | 1.1303 |
| Our DFT code | r2scan | 500 | Se36Si12Sn8O4 | 80.041 | 4 | −255482.24340 | −1.8318 −1.2879 | −0.198 | 1.1305 |
| Our DFT code | r2scan | 500 | H2 | 975.000 | 1 | −31.89127 | −10.8019 0.0807 | 0.000 | 0.0089 |
| Our DFT code | r2scan | 500 | Se36Si12Sn8O4H2 | 77.459 | 2 | −255513.42276 |  | −0.228 | 1.5002 |
| Our DFT code | r2scan | 500 | Se36Si12Sn8O4 | 80.041 | 2 | −255482.23726 | −1.8311 −1.2887 | −0.198 | 1.1319 |
| Our DFT code | r2scan | 500 | Se36Si12Sn8O4H2 | 77.459 | 2 | −255513.44015 |  | −0.219 | 1.4780 |
| Our DFT code | r2scan | 500 | Se36Si12Sn8O4H2 | 77.459 | 2 | −255513.44404 |  | −0.216 | 1.5100 |
| Our DFT code | r2scan | 500 | Se36Si12Sn8O4H2 | 77.459 | 2 | −255513.44519 |  | −0.219 | 1.4984 |
| Our DFT code | r2scan | 500 | Se36Si12Sn8O4H2 | 77.459 | 2 | −255513.47351 |  | −0.209 | 1.6890 |
| Our DFT code | r2scan | 500 | Se36Si12Sn8O4H2 | 77.459 | 2 | −255513.57384 |  | −0.203 | 1.7721 |
| Our DFT code | r2scan | 500 | Se36Si12Sn8O4H2 | 77.459 | 2 | −255513.67711 |  | −0.191 | 1.8180 |
| Our DFT code | r2scan | 500 | Se36Si12Sn8O4H2 | 77.459 | 2 | −255513.70481 |  | −0.182 | 1.8476 |
| Our DFT code | r2scan | 500 | Se36Si12Sn8O4H2 | 77.459 | 2 | −255514.13170 | −1.8224 −1.2797 | −0.198 | 1.1319 |
| Our DFT code | r2scan | 500 | Se36Si12Sn8O4H2 | 77.459 | 2 | −255514.12685 | −1.8402 −1.3037 | −0.201 | 1.1325 |
| Our DFT code | r2scan | 500 | Se36Si12Sn8O4H2 | 77.459 | 2 | −255514.12120 | −1.8453 −1.3107 | −0.199 | 1.1369 |
| Our DFT code | r2scan | 500 | Se36Si12Sn8O4H2 | 77.459 | 2 | −255514.10684 | −1.8567 −1.3280 | −0.195 | 1.1578 |
| Our DFT code | r2scan | 500 | Se36Si12Sn8O4H2 | 77.459 | 2 | −255514.02576 | −1.8468 −1.4045 | −0.190 | 1.2065 |
| Our DFT code | r2scan | 500 | Se36Si12Sn8O4H2 | 77.459 | 2 | −255514.00010 | −1.8305 −1.4275 | −0.187 | 1.2077 |
| Our DFT code | r2scan | 500 | Se36Si12Sn8O4H2 | 77.459 | 2 | −255513.97457 |  | −0.183 | 1.2117 |
| Our DFT code | r2scan | 500 | Se36Si12Sn8O4H2 | 77.459 | 2 | −255513.96237 |  | −0.180 | 1.2202 |
| Our DFT code | r2scan | 500 | Se36Si12Sn8O4H2 | 77.459 | 2 | −255513.95358 |  | −0.179 | 1.2242 |
| Our DFT code | r2scan | 500 | Se36Si12Sn8O4H2 | 77.459 | 2 | −255513.93283 |  | −0.175 | 1.2178 |
| Our DFT code | r2scan | 500 | Se36Si12Sn8O4H2 | 77.459 | 2 | −255514.13588 | −1.8257 −1.2829 | −0.193 | 1.1320 |
| Our DFT code | r2scan | 500 | Se36Si12Sn8O4H2 | 77.459 | 2 | −255513.93307 |  | −0.176 | 1.2174 |
| Our DFT code | r2scan | 500 | Se36Si12Sn8O4H2 | 77.459 | 2 | −255514.15057 | −1.8154 −1.2708 | −0.197 | 1.1315 |
| Our DFT code | r2scan | 500 | Se36Si12Sn8O4H2 | 77.459 | 2 | −255514.15509 | −1.8237 −1.2834 | −0.201 | 1.1318 |
| Our DFT code | r2scan | 500 | Se36Si12Sn8O4H2 | 77.459 | 2 | −255514.13129 | −1.8312 −1.2910 | −0.193 | 1.1306 |
| Our DFT code | r2scan | 500 | Se36Si12Sn8O4H2 | 77.459 | 2 | −255514.64082 |  | −0.052 | 1.9236 |
| Our DFT code | r2scan | 500 | Se36Si12Sn8O4H2 | 77.459 | 4 | −255513.45123 |  | −0.219 | 1.4997 |
| Our DFT code | r2scan | 500 | Se36Si12Sn8O4 | 80.041 | 2 | −255482.23681 | −1.8287 −1.2860 | −0.199 | 1.1319 |
| Our DFT code | r2scan | 500 | Se36Si12Sn8O4H2 | 77.459 | 4 | −255514.64671 |  | −0.053 | 1.9210 |
